# Optical properties: CsRbTlCoCl6, polymorph S432

The nominal charges in CsRbTlCoCl6 are Cs +1, Rb +1, Tl +1, Co +3 and Cl -1.

Optical properties of CsRbTlCoCl6 in polymorph S432
Structure: S432 (P1), 40 atoms
Spins: parallel, as relaxed; U − J: Co 2.2 eV, as calculated in VASP for this composition, chosen within the range tried to match HSE06's moment
Method: independent electrons in r²SCAN+rVV10+U, shifted by 0.63 eV to HSE06's gap
Left out: excitons, local fields (not in the ±; a field response has them), transitions that need a phonon, spin–orbit coupling in the spectrum, bands over 23 eV up, transitions within an open shell
Not converged: absorption just above the edge, and so its onset and a film's efficiency
HSE06 on one mesh only, with no error bar: S432 (P1), 2×2×1

VASP, diagonal of the static dielectric tensor before the shift (principal values and birefringence use the whole tensor)
     E(ev)        X           Y           Z
    0.000000    3.337063    3.371534    3.458534

VASP, HSE06's levels at the band edges (eV)
 spin component 1
 k-point     3 :       0.0000    0.5000    0.0000
  band No.  band energies     occupation
    189       0.0039      1.00000
    190       0.7793      1.00000
    191       2.7462      0.00000
    192       3.4339      0.00000
 spin component 1
 k-point     1 :       0.0000    0.0000    0.0000
  band No.  band energies     occupation
    189       0.0323      1.00000
    190       0.0656      1.00000
    191       2.3681      0.00000
    192       3.1614      0.00000

Direct transitions in r²SCAN+rVV10+U, with oscillator strengths f along x, y, z
lowest: 1.342 eV at Γ in spin 2, (Co d 61%, Cl p 25% and Tl s 11%) → (Tl s 59% and Cl p 32%), f = 0.0000, 0.0003, 0.0250
lowest with f ≥ 0.05: 1.631 eV at Γ in spin 1, (Cl p 50% and Tl s 39%) → (Tl s 59% and Cl p 32%), f = 0.0000, 0.0000, 0.0530

First and highest prominent peaks of the mean ε₂ below 12 eV
3.22 eV: 0.62, Cl p → Tl s 31% and Cl p → Cl p 18%
5.96 eV: 2.39, Cl p → Tl s 20% and Cl p → Cl p 15%
10.34 eV: 3.33, Cl p → Cs d 21% and Cl p → Rb d 12%

Gap within each spin, in r²SCAN+U and in HSE06, both at 500 eV on a 2×2×1 mesh plus the band edges' points, with no rVV10 (eV)
spin 1: 0.99, 1.59
spin 2: 1.35, 1.97

Colour of daylight after 10 µm (CIELAB)
after the shift: L* 70, a* 32, b* 117
with no shift: L* 0, a* 0, b* 0

Values (± is the change between k-meshes, and at least the last digit; the spectrum's two meshes share their count along a₃)
Gap in r²SCAN+rVV10+U (eV): 0.96
Gap in HSE06 (eV): 1.59
Least direct gap after the shift (eV): 1.97
Mean electronic permittivity after the shift: 3.20 ± 0.01
Most that the missing bands could add to it, by the sum rule: 0.24
Mean permittivity with no shift: 3.39
Mean index at 1064 nm: 1.807 ± 0.004
Birefringence at 1064 nm without local fields: 0.043 ± 0.001
Energy at which absorption first reaches 1 per µm (eV): 2.43 ± 0.02
Absorption 0.5 eV above the least direct gap (1/µm): 1.7 ± 0.1
Ideal solar efficiency of a 500 nm film (%): 8.7 ± 0.3
Solar limit of a perfect absorber with the same gap (%): 30.7 ± 0.1

Wall time and hardware
r²SCAN+rVV10+U, self-consistent (for the spectrum), in VASP at 600 eV, 40 atoms of S432 (P1), 5 k-points, 240 bands: 2344 s on 60 CPU cores (AMD EPYC)
r²SCAN+rVV10+U, dielectric function at the held density (for the spectrum), in VASP at 600 eV, 40 atoms of S432 (P1), 4 k-points, 540 bands: 614 s on 60 CPU cores (AMD EPYC)
r²SCAN+rVV10+U, dielectric function at the held density (for the spectrum), in VASP at 600 eV, 40 atoms of S432 (P1), 7 k-points, 540 bands: 1029 s on 60 CPU cores (AMD EPYC)
r²SCAN+rVV10+U, dipoles at single k-points at the held density (for the spectrum), in VASP at 600 eV, 40 atoms of S432 (P1), 2 k-points, 240 bands: 310 s on 60 CPU cores (AMD EPYC)
r²SCAN+U, self-consistent (for HSE06's gap; the 2 passes that it took to settle the electrons), in VASP at 500 eV, 40 atoms of S432 (P1), 4 k-points, 226 bands: 1637 s on 16 CPU cores (AMD EPYC)
r²SCAN+U, self-consistent (for HSE06's gap), in VASP at 500 eV, 40 atoms of S432 (P1), 4 k-points, 228 bands: 2513 s on 16 CPU cores (AMD EPYC)
r²SCAN+U, continued with the band edges' points (for HSE06's gap), in VASP at 500 eV, 40 atoms of S432 (P1), 4 k-points, 226 bands: 374 s on 16 CPU cores (AMD EPYC)
HSE06, self-consistent from converged r²SCAN+U orbitals (for HSE06's gap), in VASP at 500 eV, 40 atoms of S432 (P1), 4 k-points, 208 bands: 3726 s on 16 CPU cores (AMD EPYC)
